# The linear electro-optic effect: Nb5Ag3Cl28, polymorph S2

The nominal charges in Nb5Ag3Cl28 are Nb +5, Ag +1 and Cl -1.

The modes are from r²SCAN+rVV10, and the response to a field from r²SCAN, in our DFT code.

A field changes the inverse of ε∞ by r times the field, which is the linear electro-optic effect. In a field too fast for the crystal to change its shape, r has two parts. The electrons' is −4d/n⁴ along a principal axis, from the second-harmonic tensor d that was calculated with the piezoelectricity. In pm/V, with the light's pairs xx, yy, zz, yz, xz and xy as rows and the field along x, y and z as columns, it is:

```
 0.373   0.062   0.764
-0.157   1.674  -0.393
-0.314  -0.613  -0.024
 0.065  -0.419  -0.596
 0.754   0.076  -0.311
 0.050  -0.176   0.069
```

The ions' part comes from modes that both carry a dipole p and have a Raman tensor R. A field E moves the mode by p·E/ω², which changes ε∞ by 4πR/V times that. The dipoles and tensors are those calculated for the infrared and Raman spectra. Each mode gives the following to r₃₃, the largest entry of the whole, and to its own largest entry, in pm/V:

| cm⁻¹ | Symmetry | Size of p (e/√amu) | Size of R (Å²/√amu) | To r₃₃ | Its largest |
| --- | --- | --- | --- | --- | --- |
| 24.6 | A | 0.0969 | 1.254 | 3.1998 | 3.1998 |
| 25.2 | A | 0.0679 | 0.916 | 1.7568 | 1.7568 |
| 28.9 | A | 0.0160 | 0.385 | -0.0278 | 0.0598 |
| 31.7 | A | 0.0309 | 1.297 | 0.1567 | 0.3930 |
| 32.8 | A | 0.0683 | 0.732 | 0.4858 | 0.4858 |
| 36.1 | A | 0.0368 | 0.529 | 0.2453 | 0.2453 |
| 36.5 | A | 0.0159 | 1.251 | -0.2127 | 0.2127 |
| 39.5 | A | 0.1198 | 0.452 | 0.5646 | 0.5646 |
| 40.6 | A | 0.0545 | 0.689 | 0.3388 | 0.3388 |
| 43.7 | A | 0.0726 | 0.989 | 0.3524 | 0.3668 |
| 47.4 | A | 0.0821 | 0.923 | 0.5774 | 0.5774 |
| 49.9 | A | 0.0398 | 0.721 | 0.1540 | 0.1898 |
| 52.2 | A | 0.0459 | 0.628 | 0.0861 | 0.1361 |
| 53.7 | A | 0.0814 | 1.316 | 0.3911 | 0.3911 |
| 54.7 | A | 0.0975 | 0.399 | 0.0368 | 0.1617 |
| 55.3 | A | 0.0592 | 0.552 | -0.0493 | 0.0965 |
| 59.1 | A | 0.0342 | 0.934 | -0.0247 | 0.1315 |
| 59.8 | A | 0.0360 | 0.787 | -0.0531 | 0.0938 |
| 62.4 | A | 0.0312 | 0.557 | -0.0558 | 0.0558 |
| 63.9 | A | 0.0252 | 0.835 | 0.0453 | 0.0819 |
| 69.2 | A | 0.0196 | 1.247 | 0.0144 | 0.0459 |
| 70.2 | A | 0.1238 | 0.471 | -0.0101 | 0.1025 |
| 70.9 | A | 0.0890 | 0.853 | -0.0763 | 0.1157 |
| 73.2 | A | 0.1045 | 0.557 | 0.0506 | 0.1128 |
| 76.3 | A | 0.0838 | 0.261 | -0.0153 | 0.0351 |
| 77.4 | A | 0.0372 | 0.283 | -0.0002 | 0.0244 |
| 80.0 | A | 0.0180 | 0.975 | 0.0000 | 0.0468 |
| 80.7 | A | 0.0876 | 0.560 | -0.0639 | 0.0639 |
| 83.2 | A | 0.1416 | 0.387 | -0.0277 | 0.1090 |
| 85.3 | A | 0.0909 | 0.736 | 0.0951 | 0.0951 |
| 89.4 | A | 0.0843 | 0.650 | -0.0008 | 0.0769 |
| 90.6 | A | 0.0741 | 0.562 | -0.0015 | 0.0617 |
| 93.5 | A | 0.0441 | 0.740 | 0.0007 | 0.0499 |
| 98.7 | A | 0.0666 | 1.325 | 0.0458 | 0.1050 |
| 102.0 | A | 0.0553 | 1.225 | 0.0104 | 0.0942 |
| 103.8 | A | 0.0394 | 1.271 | 0.0419 | 0.0419 |
| 106.7 | A | 0.1016 | 1.723 | 0.0235 | 0.1101 |
| 110.4 | A | 0.2118 | 0.498 | 0.0068 | 0.0730 |
| 113.3 | A | 0.1385 | 1.428 | -0.0658 | 0.1414 |
| 115.3 | A | 0.0621 | 1.643 | -0.0223 | 0.0623 |
| 118.6 | A | 0.1376 | 2.069 | -0.0149 | 0.2002 |
| 122.0 | A | 0.1073 | 2.529 | -0.0226 | 0.2019 |
| 124.1 | A | 0.1346 | 0.712 | 0.0043 | 0.1132 |
| 125.0 | A | 0.1036 | 1.129 | 0.0273 | 0.0787 |
| 130.4 | A | 0.1768 | 0.928 | -0.0034 | 0.1662 |
| 131.9 | A | 0.1749 | 2.051 | 0.0693 | 0.2224 |
| 133.8 | A | 0.1576 | 2.114 | -0.0554 | 0.2108 |
| 136.7 | A | 0.0909 | 2.095 | -0.0018 | 0.1082 |
| 143.4 | A | 0.2100 | 0.530 | 0.0720 | 0.0720 |
| 149.2 | A | 0.4322 | 0.244 | 0.0171 | 0.0439 |
| 153.1 | A | 0.1737 | 1.555 | -0.0757 | 0.1434 |
| 155.1 | A | 0.3751 | 1.121 | -0.0473 | 0.2222 |
| 158.7 | A | 0.2551 | 2.471 | 0.1785 | 0.1883 |
| 159.4 | A | 0.2687 | 1.746 | 0.0320 | 0.1569 |
| 160.9 | A | 0.1852 | 2.465 | 0.0655 | 0.1677 |
| 162.6 | A | 0.1637 | 1.054 | 0.0184 | 0.0747 |
| 164.5 | A | 0.1308 | 2.366 | 0.0412 | 0.1049 |
| 166.1 | A | 0.1043 | 1.759 | 0.0227 | 0.0630 |
| 167.6 | A | 0.0508 | 2.242 | 0.0029 | 0.0241 |
| 168.5 | A | 0.0644 | 2.472 | -0.0052 | 0.0597 |
| 170.2 | A | 0.1147 | 2.816 | 0.0002 | 0.0916 |
| 172.7 | A | 0.1725 | 0.789 | 0.0054 | 0.0506 |
| 176.2 | A | 0.3394 | 2.200 | -0.0049 | 0.4300 |
| 179.1 | A | 0.2115 | 1.887 | 0.1005 | 0.1117 |
| 184.0 | A | 0.2182 | 2.948 | 0.0028 | 0.3029 |
| 189.6 | A | 0.2487 | 2.537 | 0.0157 | 0.1795 |
| 191.5 | A | 0.2992 | 4.232 | 0.1485 | 0.3945 |
| 193.4 | A | 0.2538 | 5.966 | -0.3249 | 0.3249 |
| 194.0 | A | 0.0719 | 5.457 | 0.0420 | 0.1215 |
| 196.9 | A | 0.1207 | 0.843 | 0.0140 | 0.0312 |
| 199.6 | A | 0.3228 | 1.744 | -0.0004 | 0.1361 |
| 206.4 | A | 0.2087 | 4.223 | 0.0258 | 0.2377 |
| 210.7 | A | 0.1034 | 4.381 | 0.0014 | 0.1550 |
| 213.0 | A | 0.3045 | 2.236 | 0.0160 | 0.1808 |
| 214.8 | A | 0.1653 | 6.714 | 0.0278 | 0.3716 |
| 220.7 | A | 0.2879 | 3.330 | -0.0434 | 0.1960 |
| 227.3 | A | 0.1867 | 1.287 | -0.0133 | 0.0441 |
| 239.6 | A | 0.5701 | 1.708 | 0.0955 | 0.1482 |
| 243.2 | A | 0.4547 | 2.034 | 0.0078 | 0.1824 |
| 247.1 | A | 0.2948 | 2.257 | 0.0009 | 0.1187 |
| 255.9 | A | 0.4020 | 1.955 | -0.0169 | 0.1834 |
| 261.4 | A | 0.3540 | 2.825 | -0.0520 | 0.1292 |
| 265.5 | A | 0.3395 | 1.862 | -0.0137 | 0.0799 |
| 270.6 | A | 0.2019 | 2.805 | 0.0062 | 0.1082 |
| 284.6 | A | 0.4414 | 2.216 | 0.0799 | 0.1684 |
| 318.2 | A | 1.1549 | 1.666 | 0.0710 | 0.2766 |
| 326.7 | A | 0.5292 | 1.902 | -0.0008 | 0.0788 |
| 333.0 | A | 0.4945 | 3.638 | -0.0403 | 0.1714 |
| 340.0 | A | 0.6665 | 11.146 | -0.4906 | 0.9151 |
| 341.8 | A | 0.4684 | 4.832 | 0.1836 | 0.2376 |
| 355.5 | A | 0.4381 | 7.285 | 0.1819 | 0.2516 |
| 357.9 | A | 0.4648 | 4.637 | -0.0014 | 0.2894 |
| 367.2 | A | 0.5138 | 3.232 | -0.0359 | 0.1270 |
| 368.8 | A | 0.9376 | 3.062 | 0.0414 | 0.1900 |
| 372.3 | A | 0.3933 | 1.733 | -0.0016 | 0.0511 |
| 378.1 | A | 0.1991 | 5.613 | 0.0325 | 0.0793 |
| 380.8 | A | 0.7312 | 7.120 | 0.1555 | 0.4242 |
| 382.7 | A | 0.8651 | 2.255 | 0.1553 | 0.1553 |
| 385.0 | A | 0.3736 | 5.365 | -0.0734 | 0.1261 |
| 389.5 | A | 0.2714 | 8.565 | 0.1348 | 0.2112 |
| 393.8 | A | 0.5406 | 4.476 | 0.0440 | 0.2457 |
| 400.5 | A | 0.3946 | 2.399 | -0.0104 | 0.0838 |
| 411.7 | A | 0.3422 | 3.324 | 0.0092 | 0.1023 |
| 419.4 | A | 0.0446 | 8.560 | -0.0045 | 0.0306 |
| 425.3 | A | 0.5319 | 4.850 | -0.2090 | 0.2090 |

Together with the electrons' part, the tensor at zero strain is:

```
 0.829  -0.547   0.259
 0.142   2.750   1.547
 0.299   2.387   8.536
 0.576   1.564   2.802
 1.365   0.420  -0.416
 0.138  -0.367   0.101
```

So r₃₃ is -0.024 from the electrons plus 8.560 from the ions, or 8.536 pm/V. The estimate for d gives an error under 0.001, an error of 0.13 Å² in each atom's Raman slopes 0.072, the tests of the frequencies 0.026 and the error of ε∞ 0.091, which is 0.119 in quadrature. A slow field also strains the crystal, which adds a part that isn't included. The light's frequency is taken as zero.

The error bars are numerical, and rounded up. They leave out the functional's own error, which is usually the larger, and all effects of temperature.
